# A shear to the peak of the stress for S1: Na3Li3In3Ga3Cu4C4

Its self-consistent runs, the preliminary ones and those for corrections included. Energies and band edges depend on the program, functional, cutoff and k-points. This build of our DFT code has its own zero of energy, so its totals and levels can't be compared with an earlier build's, and its gaps can differ too
| Program | Functional | Cutoff (eV) | Cell | Å³/atom | k-points | Energy (eV) | Pressure (GPa) | Largest force (eV/Å) |
| --- | --- | --- | --- | --- | --- | --- | --- | --- |
| Our DFT code | r2scan+rvv10 | 500 | Na9Li9Cu12In9Ga9C12 | 16.720 | 22 | −2042.11052 | −0.006 | 0.0054 |
| Our DFT code | r2scan+rvv10 | 500 | Na9Li9Cu12In9Ga9C12 | 16.720 | 58 | −2042.14814 | −0.014 | 0.0293 |
| Our DFT code | r2scan+rvv10 | 500 | Na9Li9Cu12In9Ga9C12 | 16.720 | 42 | −2042.12303 | −0.022 | 0.0009 |
| Our DFT code | r2scan+rvv10 | 500 | Na9Li9Cu12In9Ga9C12 | 16.887 | 42 | −2042.09337 | −0.507 | 0.0010 |
| Our DFT code | r2scan+rvv10 | 500 | Na9Li9Cu12In9Ga9C12 | 16.887 | 42 | −2042.09639 | −0.514 | 0.0016 |
| Our DFT code | r2scan+rvv10 | 500 | Na9Li9Cu12In9Ga9C12 | 16.887 | 42 | −2042.10306 | −0.429 | 0.0015 |
| Our DFT code | r2scan+rvv10 | 500 | Na9Li9Cu12In9Ga9C12 | 16.720 | 42 | −2042.11481 | −0.040 | 0.0013 |
| Our DFT code | r2scan+rvv10 | 500 | Na9Li9Cu12In9Ga9C12 | 16.720 | 42 | −2042.11836 | −0.029 | 0.0022 |
| Our DFT code | r2scan+rvv10 | 500 | Na9Li9Cu12In9Ga9C12 | 16.715 | 42 | −2042.12609 | −0.001 | 0.0007 |
| Our DFT code | r2scan+rvv10 | 500 | Na9Li9Cu12In9Ga9C12 | 16.715 | 42 | −2042.12620 | −0.001 | 0.0004 |
| Our DFT code | r2scan+rvv10 | 500 | Na9Li9Cu12In9Ga9C12 | 16.698 | 42 | −2041.93317 | 0.041 | 0.0005 |
| Our DFT code | r2scan+rvv10 | 500 | Na9Li9Cu12In9Ga9C12 | 16.707 | 42 | −2041.98150 | 0.034 | 0.0005 |
| Our DFT code | r2scan+rvv10 | 500 | Na9Li9Cu12In9Ga9C12 | 16.715 | 42 | −2041.98224 | −0.001 | 0.0012 |
| Our DFT code | r2scan+rvv10 | 500 | Na9Li9Cu12In9Ga9C12 | 16.715 | 42 | −2041.98232 | −0.001 | 0.0013 |
| Our DFT code | r2scan+rvv10 | 500 | Na9Li9Cu12In9Ga9C12 | 16.715 | 42 | −2041.53949 | 0.077 | 0.0006 |
| Our DFT code | r2scan+rvv10 | 500 | Na9Li9Cu12In9Ga9C12 | 16.744 | 42 | −2041.54001 | −0.001 | 0.0008 |
| Our DFT code | r2scan+rvv10 | 500 | Na9Li9Cu12In9Ga9C12 | 16.773 | 42 | −2040.85672 | 0.057 | 0.0008 |
| Our DFT code | r2scan+rvv10 | 500 | Na9Li9Cu12In9Ga9C12 | 16.801 | 42 | −2040.85935 | −0.011 | 0.0007 |
| Our DFT code | r2scan+rvv10 | 500 | Na9Li9Cu12In9Ga9C12 | 16.857 | 42 | −2041.30124 | 0.039 | 0.0023 |
| Our DFT code | r2scan+rvv10 | 500 | Na9Li9Cu12In9Ga9C12 | 16.843 | 42 | −2041.44169 | −0.021 | 0.0008 |
| Our DFT code | r2scan+rvv10 | 500 | Na9Li9Cu12In9Ga9C12 | 16.820 | 42 | −2041.55381 | −0.078 | 0.0004 |
| Our DFT code | r2scan+rvv10 | 500 | Na9Li9Cu12In9Ga9C12 | 16.781 | 42 | −2041.56213 | 0.004 | 0.0007 |
| Our DFT code | r2scan+rvv10 | 500 | Na9Li9Cu12In9Ga9C12 | 16.781 | 42 | −2041.56224 | 0.000 | 0.0018 |
| Our DFT code | r2scan+rvv10 | 500 | Na9Li9Cu12In9Ga9C12 | 16.772 | 42 | −2041.22306 | −0.024 | 0.0002 |
| Our DFT code | r2scan+rvv10 | 500 | Na9Li9Cu12In9Ga9C12 | 16.765 | 42 | −2041.22364 | −0.003 | 0.0007 |
| Our DFT code | r2scan+rvv10 | 500 | Na9Li9Cu12In9Ga9C12 | 16.829 | 42 | −2040.55485 | 0.093 | 0.0006 |
| Our DFT code | r2scan+rvv10 | 500 | Na9Li9Cu12In9Ga9C12 | 16.854 | 42 | −2040.56031 | 0.021 | 0.0003 |
| Our DFT code | r2scan+rvv10 | 500 | Na9Li9Cu12In9Ga9C12 | 16.866 | 42 | −2040.56437 | −0.005 | 0.0021 |
| Our DFT code | r2scan+rvv10 | 500 | Na9Li9Cu12In9Ga9C12 | 16.868 | 42 | −2040.56198 | −0.033 | 0.0022 |
| Our DFT code | r2scan+rvv10 | 500 | Na9Li9Cu12In9Ga9C12 | 16.858 | 42 | −2040.56305 | −0.000 | 0.0011 |
| Our DFT code | r2scan+rvv10 | 500 | Na9Li9Cu12In9Ga9C12 | 16.783 | 42 | −2041.04565 | −0.014 | 0.0007 |
| Our DFT code | r2scan+rvv10 | 500 | Na9Li9Cu12In9Ga9C12 | 16.779 | 42 | −2041.04585 | −0.000 | 0.0014 |
| Our DFT code | r2scan+rvv10 | 500 | Na9Li9Cu12In9Ga9C12 | 16.818 | 42 | −2040.70038 | 0.058 | 0.0008 |
| Our DFT code | r2scan+rvv10 | 500 | Na9Li9Cu12In9Ga9C12 | 16.833 | 42 | −2040.69949 | 0.044 | 0.0006 |
| Our DFT code | r2scan+rvv10 | 500 | Na9Li9Cu12In9Ga9C12 | 16.849 | 42 | −2040.70107 | −0.006 | 0.0017 |
| Our DFT code | r2scan+rvv10 | 500 | Na9Li9Cu12In9Ga9C12 | 16.855 | 42 | −2040.70099 | −0.013 | 0.0011 |
| Our DFT code | r2scan+rvv10 | 500 | Na9Li9Cu12In9Ga9C12 | 16.847 | 42 | −2040.70022 | −0.006 | 0.0015 |
| Our DFT code | r2scan+rvv10 | 500 | Na9Li9Cu12In9Ga9C12 | 16.845 | 42 | −2040.70096 | 0.001 | 0.0007 |
